# The study of a defect for S315: CsRbZn3AuH9

Its self-consistent runs, the preliminary ones and those for corrections included. Energies and band edges depend on the cutoff and k-points, and different programs and functionals share no zero. A gap that is reported also takes in k-points off these meshes
| Program | Functional | Cutoff (eV) | Cell | Å³/atom | k-points | Energy (eV) | Band edges on its mesh (eV) | Pressure (GPa) | Largest force (eV/Å) |
| --- | --- | --- | --- | --- | --- | --- | --- | --- | --- |
| Our DFT code | r2scan+rvv10 | 500 | Cs1Rb1Au1Zn3H9 | 15.499 | 19 | −32239.49489 | 4.3442 6.6545 | −0.107 | 0.0214 |
| Our DFT code | r2scan+rvv10 | 500 | Cs1Rb1Au1Zn3H9 | 15.463 | 19 | −32239.49531 | 4.3785 6.6699 | −0.015 | 0.0125 |
| Our DFT code | r2scan+rvv10 | 500 | Cs1Rb1Au1Zn3H9 | 15.463 | 85 | −32239.49614 | 4.3737 6.5117 | −0.016 | 0.0120 |
| Our DFT code | r2scan (the frozen core as stored) | 500 | Cs1Rb1Au1Zn3H9 | 15.463 | 19 | −32250.10952 | 4.4038 6.7616 | 0.632 | 0.0305 |
| Our DFT code | r2scan (the frozen core as stored) | 500 | Cs1Rb1Au1Zn3H9 | 15.463 | 85 | −32250.11033 | 4.3992 6.5991 | 0.631 | 0.0302 |
| Our DFT code | r2scan (the frozen core as stored) | 500 | Cs1Rb1Au1Zn3H9 | 15.463 | 85 | −32250.11033 | 4.3992 6.5991 |  |  |
| Our DFT code | hse06 (the frozen core as stored) | 500 | Cs1Rb1Au1Zn3H9 | 15.463 | 26 | −32199.29812 | 4.0481 6.8755 |  |  |
| Our DFT code | r2scan (the frozen core as stored) | 500 | Cs1Rb1Au1Zn3H9 | 15.463 | 50 | −32250.11031 | 4.4119 6.5386 | 0.631 | 0.0302 |
| VASP | r2scan | 330 | Cs1Rb1Au1Zn3H9 | 15.463 | 50 | −149.36866 |  | 0.040 | 0.0414 |
| VASP | r2scan+rvv10 | 330 | Cs1Rb1Au1Zn3H9 | 15.463 | 50 | −146.99443 |  | −0.544 | 0.0617 |
| Our DFT code | r2scan | 500 | Cs1Rb1Au1Zn3H9 | 15.463 | 19 | −32250.11376 | 4.4042 6.7625 | 0.637 | 0.0297 |
| Our DFT code | r2scan | 500 | Cs1Rb1Au1Zn3H9 | 15.463 | 85 | −32250.11458 | 4.3996 6.6001 | 0.635 | 0.0295 |
| Our DFT code | r2scan | 500 | Cs1Rb1Au1Zn3H9 | 15.463 | 19 | −32250.11376 | 4.4042 6.7625 |  |  |
| Our DFT code | r2scan | 500 | Cs1Rb1Au1Zn3H9 | 15.463 | 37 | −32250.11403 | 4.4123 6.6791 |  |  |
| VASP | r2scan+rvv10 | 330 | Au1 | 17.537 | 104 | −50.38524 |  | −2.522 | 0.0000 |
| VASP | r2scan+rvv10 | 330 | Cs1 | 123.293 | 29 | −24.55962 |  | −0.113 | 0.0000 |
| VASP | r2scan+rvv10 | 330 | Rb1 | 94.471 | 35 | −13.64053 |  | −0.076 | 0.0000 |
| VASP | r2scan+rvv10 | 330 | Zn2 | 14.347 | 150 | −17.12665 |  | −1.318 | 0.0000 |
| Our DFT code | r2scan+rvv10 (spin) | 500 | Zn6Au4 | 15.357 | 18 | −72591.42113 |  | −1.971 | 0.1354 |
| Our DFT code | r2scan+rvv10 | 500 | Zn6Au4 | 15.079 | 27 | −72591.38924 |  | −0.018 | 0.0182 |
| Our DFT code | r2scan+rvv10 (spin) | 420 | Zn6Au4 | 15.079 | 50 | −72591.35245 |  | 0.040 | 0.0356 |
| Our DFT code | r2scan+rvv10 | 420 | Zn6Au4 | 15.079 | 50 | −72591.35245 |  | 0.040 | 0.0355 |
| Our DFT code | r2scan+rvv10 | 500 | Zn6Au4 | 15.079 | 112 | −72591.41260 |  | 0.104 | 0.0395 |
| Our DFT code | r2scan+rvv10 (spin) | 420 | Zn6Au4 | 15.079 | 50 | −72591.19302 |  | 0.291 | 0.0795 |
| Our DFT code | r2scan+rvv10 (spin) | 500 | Zn24Au8 | 15.186 | 4 | −185079.31274 |  | −2.310 | 0.0500 |
| Our DFT code | r2scan+rvv10 | 500 | Zn24Au8 | 14.907 | 6 | −185079.21000 |  | −0.073 | 0.0119 |
| Our DFT code | r2scan+rvv10 (spin) | 420 | Zn24Au8 | 14.907 | 10 | −185078.94778 |  | −0.048 | 0.0198 |
| Our DFT code | r2scan+rvv10 | 420 | Zn24Au8 | 14.907 | 10 | −185078.94778 |  | −0.048 | 0.0198 |
| Our DFT code | r2scan+rvv10 | 500 | Zn24Au8 | 14.907 | 19 | −185079.09986 |  | −0.078 | 0.0186 |
| Our DFT code | r2scan+rvv10 (spin) | 500 | Cs8Zn4H16 | 21.334 | 9 | −59032.03792 | 2.4952 6.9236 | −0.468 | 0.0678 |
| Our DFT code | r2scan+rvv10 | 500 | Cs8Zn4H16 | 20.669 | 6 | −59032.09056 | 2.7607 7.0893 | −0.121 | 0.0178 |
| Our DFT code | r2scan+rvv10 | 500 | Cs8Zn4H16 | 20.669 | 20 | −59032.09147 | 2.7606 7.0712 | −0.122 | 0.0176 |
| Our DFT code | r2scan+rvv10 (spin) | 500 | Rb8Zn4H16 | 18.449 | 10 | −39773.85772 | 1.9394 6.4763 | −0.525 | 0.0381 |
| Our DFT code | r2scan+rvv10 | 500 | Rb8Zn4H16 | 17.984 | 6 | −39773.88982 | 2.0604 6.6505 | −0.125 | 0.0128 |
| Our DFT code | r2scan+rvv10 | 500 | Rb8Zn4H16 | 17.984 | 24 | −39773.89072 | 2.0975 6.6439 | −0.126 | 0.0127 |

Its other runs
| Program | Run | Functional | Cutoff or basis | Atoms | k-mesh | Charge | Energy (eV) | Levels round the gap (eV) |
| --- | --- | --- | --- | --- | --- | --- | --- | --- |
| VASP | supercell | pbesol | 300 eV | 60 | one point |  | −165.83761 | −0.488 −0.333 2.118 2.131 |
| VASP | supercell | pbesol | 300 eV | 59 | one point | +1 | −163.03679 | −0.672 −0.335 1.877 2.093 |
| VASP | supercell | pbesol | 300 eV | 59 | one point | +1 | −163.16223 | −0.639 −0.383 1.935 2.073 |
| VASP | supercell | pbesol | 300 eV | 59 | one point | +1 | −163.16349 | −0.611 −0.404 1.991 2.076 |
| VASP | supercell | pbesol | 300 eV | 59 | one point | -1 | −161.10418 | −0.292 −0.036 2.073 2.143 |
| VASP | supercell | pbesol | 300 eV | 59 | one point | -1 | −161.10622 | −0.292 −0.037 2.073 2.142 |
| VASP | supercell | pbesol | 300 eV | 59 | one point | -1 | −161.10521 | −0.293 −0.035 2.074 2.142 |
| VASP | supercell | pbesol | 300 eV | 59 | one point | -1 | −160.38793 | −0.396 0.773 1.940 2.110 |
| VASP | supercell | pbesol | 300 eV | 59 | one point |  | −161.39613 | −0.442 1.550 2.017 2.087; −0.611 −0.429 1.815 2.071 |
| VASP | supercell | pbesol | 300 eV | 59 | one point |  | −161.36484 | −0.351 0.157 2.070 2.121; −0.516 −0.339 0.808 2.099 |
| VASP | supercell | pbesol | 300 eV | 59 | one point |  | −161.39701 | −0.446 1.553 2.021 2.091; −0.611 −0.432 1.820 2.072 |
| VASP | supercell | r2scan+rvv10 | 330 eV | 60 | one point |  | −587.93010 | −0.587 −0.455 2.288 2.318 |
| VASP | supercell | r2scan+rvv10 | 330 eV | 59 | one point | +1 | −584.97023 | −0.735 −0.527 2.125 2.275 |
| VASP | supercell | r2scan+rvv10 | 330 eV | 59 | one point | -1 | −582.87997 | −0.399 −0.127 2.241 2.308 |
| VASP | supercell | r2scan+rvv10 | 330 eV | 59 | one point |  | −583.29532 | −0.470 −0.075 2.258 2.287; −0.610 −0.458 1.006 2.285 |
| VASP | supercell distorted for a carrier | pbesol | 300 eV | 59 | one point | +1 | −162.73188 | −0.779 −0.331 1.351 2.072 |
| VASP | supercell distorted for a carrier | pbesol | 300 eV | 59 | one point | +1 | −162.86673 | −0.617 −0.471 1.608 2.029 |
| VASP | supercell distorted for a carrier | r2scan+rvv10 | 330 eV | 59 | one point | +1 | −584.59181 | −0.925 −0.441 1.504 2.265 |
| VASP | supercell | pbesol | 300 eV | 59 | one point | +1 | −163.17021 | −0.627 −0.396 1.967 2.074 |
| VASP | supercell | pbesol | 300 eV | 60 | one point |  | −165.83171 | −0.502 −0.341 2.102 2.137 |
